# A search under pressure: ZrBClO3

DFT here is VASP in r²SCAN+rVV10.

S4 at 15 GPa, as DFT relaxed it:
P21/c; a 5.479, b 9.238, c 5.689, α 90.0, β 117.6, γ 90.0
Zr 4e 0.754 0.137 0.083
B 4e 0.269 0.317 0.156
Cl 4e 0.786 0.502 0.210
O 4e 0.012 0.275 0.977
O 4e 0.508 0.241 0.224
O 4e 0.673 0.934 0.183
Zr has 8 Cl/O at 2.06–2.56 Å; B has 3 O at 1.36–1.38 Å.

VASP's OSZICAR for S4 at 15 GPa, and the stress from its OUTCAR, to which the script adds a correction for the finite basis (the Pulay stress):
       N       E                     dE             d eps       ncg     rms          rms(c)
DAV:   1    -0.288184502734E+03   -0.28818E+03   -0.72710E+00  7376   0.156E+01    0.323E+00
DAV:   2    -0.287882816349E+03    0.30169E+00   -0.50062E-01  8840   0.627E+00    0.157E+00
DAV:   3    -0.287870744399E+03    0.12072E-01   -0.15753E-01  7744   0.156E+00    0.807E-01
DAV:   4    -0.287873481869E+03   -0.27375E-02   -0.45200E-02  8712   0.175E+00    0.371E-01
DAV:   5    -0.287869892536E+03    0.35893E-02   -0.90807E-03  8736   0.806E-01    0.123E-01
DAV:   6    -0.287869936198E+03   -0.43663E-04   -0.15658E-03  8328   0.190E-01    0.359E-02
DAV:   7    -0.287869949352E+03   -0.13153E-04   -0.21359E-04  8552   0.897E-02    0.368E-02
DAV:   8    -0.287869915740E+03    0.33612E-04   -0.55248E-05  8200   0.697E-02    0.996E-03
DAV:   9    -0.287869913560E+03    0.21794E-05   -0.11210E-05  3960   0.217E-02
   1 F= -.28786991E+03 E0= -.28786991E+03  d E =-.103766E-18
  in kB     144.64660   144.14711   144.06013     0.00000     0.00000     0.07384
  external pressure =      144.28 kB  Pullay stress =        0.00 kB

S39 at 15 GPa, as DFT relaxed it:
Cmc21; a 6.133, b 8.845, c 9.322, α 90.0, β 90.0, γ 90.0
Zr 4a 0.500 0.385 0.916
Zr 4a 0.500 0.838 0.074
B 4a 0.500 0.804 0.639
B 4a 0.500 0.980 0.339
Cl 4a 0.500 0.443 0.649
Cl 4a 0.500 0.682 0.847
O 8b 0.320 0.739 0.575
O 8b 0.684 0.034 0.420
O 4a 0.500 0.180 0.805
O 4a 0.500 0.047 0.189
Zr has 8 Cl/O at 2.07–2.71 Å; B has 3 or 4 O at 1.38–1.52 Å.

VASP's OSZICAR for S39 at 15 GPa, and the stress from its OUTCAR, to which the script adds a correction for the finite basis (the Pulay stress):
       N       E                     dE             d eps       ncg     rms          rms(c)
DAV:   1    -0.287593231233E+03   -0.28759E+03   -0.72979E+00  5136   0.148E+01    0.332E+00
DAV:   2    -0.287260606003E+03    0.33263E+00   -0.57153E-01  6112   0.691E+00    0.159E+00
DAV:   3    -0.287250095256E+03    0.10511E-01   -0.16970E-01  5656   0.165E+00    0.854E-01
DAV:   4    -0.287252697557E+03   -0.26023E-02   -0.49184E-02  6136   0.179E+00    0.391E-01
DAV:   5    -0.287248858839E+03    0.38387E-02   -0.10164E-02  6192   0.845E-01    0.129E-01
DAV:   6    -0.287248911764E+03   -0.52925E-04   -0.19017E-03  5896   0.224E-01    0.396E-02
DAV:   7    -0.287248917398E+03   -0.56341E-05   -0.16224E-04  5816   0.779E-02    0.302E-02
DAV:   8    -0.287248894359E+03    0.23039E-04   -0.46694E-05  5232   0.623E-02    0.705E-03
DAV:   9    -0.287248892302E+03    0.20570E-05   -0.64344E-06  2840   0.236E-02
   1 F= -.28724889E+03 E0= -.28724889E+03  d E =-.482295E-13
  in kB     144.28490   144.24818   144.36590     0.00000     0.00000     0.00000
  external pressure =      144.30 kB  Pullay stress =        0.00 kB

S46 at 15 GPa, as DFT relaxed it:
C2/m; a 8.867, b 6.129, c 10.157, α 90.0, β 113.6, γ 90.0
Zr 4i 0.804 0.500 0.576
Zr 4i 0.758 0.000 0.080
B 4i 0.350 0.500 0.857
B 4i 0.522 0.500 0.340
Cl 4i 0.987 0.500 0.847
Cl 4i 0.361 0.000 0.349
O 8j 0.819 0.819 0.924
O 8j 0.112 0.816 0.421
O 4i 0.653 0.500 0.694
O 4i 0.520 0.500 0.189
Zr has 8 Cl/O at 2.07–2.76 Å; B has 3 or 4 O at 1.39–1.53 Å.

VASP's OSZICAR for S46 at 15 GPa, and the stress from its OUTCAR, to which the script adds a correction for the finite basis (the Pulay stress):
       N       E                     dE             d eps       ncg     rms          rms(c)
DAV:   1    -0.287567318049E+03   -0.28757E+03   -0.74353E+00 10632   0.154E+01    0.325E+00
DAV:   2    -0.287257579880E+03    0.30974E+00   -0.54947E-01 12624   0.677E+00    0.158E+00
DAV:   3    -0.287246180604E+03    0.11399E-01   -0.16626E-01 11792   0.168E+00    0.830E-01
DAV:   4    -0.287248736995E+03   -0.25564E-02   -0.49718E-02 12704   0.183E+00    0.387E-01
DAV:   5    -0.287244940278E+03    0.37967E-02   -0.10409E-02 12616   0.857E-01    0.129E-01
DAV:   6    -0.287244998325E+03   -0.58048E-04   -0.17908E-03 12096   0.210E-01    0.478E-02
DAV:   7    -0.287244994471E+03    0.38545E-05   -0.15050E-04 12248   0.690E-02    0.278E-02
DAV:   8    -0.287244973412E+03    0.21059E-04   -0.32013E-05  8688   0.568E-02    0.591E-03
DAV:   9    -0.287244971589E+03    0.18235E-05   -0.69590E-06  5624   0.213E-02
   1 F= -.28724497E+03 E0= -.28724497E+03  d E =-.267260E-44
  in kB     143.62115   143.86293   144.62142     0.00000    -0.00000     0.06647
  external pressure =      144.04 kB  Pullay stress =        0.00 kB

S1 at 15 GPa, as DFT relaxed it:
Pnma; a 6.617, b 6.201, c 7.086, α 90.0, β 90.0, γ 90.0
Zr 4c 0.398 0.250 0.981
B 4c 0.730 0.750 0.598
Cl 4c 0.964 0.750 0.148
O 8d 0.675 0.070 0.029
O 4c 0.893 0.250 0.245
Zr has 7 Cl/O at 1.94–2.56 Å; B has 3 O at 1.32–1.37 Å.

VASP's OSZICAR for S1 at 15 GPa, and the stress from its OUTCAR, to which the script adds a correction for the finite basis (the Pulay stress):
       N       E                     dE             d eps       ncg     rms          rms(c)
DAV:   1    -0.286937274500E+03   -0.28694E+03   -0.70802E+00  7848   0.150E+01    0.299E+00
DAV:   2    -0.286739137128E+03    0.19814E+00   -0.39024E-01  9416   0.553E+00    0.156E+00
DAV:   3    -0.286727560843E+03    0.11576E-01   -0.13308E-01  8672   0.140E+00    0.740E-01
DAV:   4    -0.286729136100E+03   -0.15753E-02   -0.35287E-02  9176   0.154E+00    0.323E-01
DAV:   5    -0.286726581055E+03    0.25550E-02   -0.69184E-03  9288   0.681E-01    0.954E-02
DAV:   6    -0.286726639768E+03   -0.58712E-04   -0.12880E-03  8800   0.157E-01    0.294E-02
DAV:   7    -0.286726642304E+03   -0.25365E-05   -0.89636E-05  9416   0.459E-02    0.270E-02
DAV:   8    -0.286726635127E+03    0.71773E-05   -0.99456E-06  4784   0.368E-02
   1 F= -.28672664E+03 E0= -.28672664E+03  d E =-.102938E-22
  in kB     144.04090   144.99862   144.28021    -0.00000     0.00000     0.00000
  external pressure =      144.44 kB  Pullay stress =        0.00 kB

ZrO2 at 15 GPa, as DFT relaxed it:
Pnma; a 5.489, b 3.263, c 6.387, α 90.0, β 90.0, γ 90.0
Zr 4c 0.245 0.250 0.386
O 4c 0.641 0.750 0.928
O 4c 0.527 0.750 0.336
Zr has 9 O at 2.10–2.47 Å.

VASP's OSZICAR for ZrO2 at 15 GPa, and the stress from its OUTCAR, to which the script adds a correction for the finite basis (the Pulay stress):
       N       E                     dE             d eps       ncg     rms          rms(c)
DAV:   1    -0.188279824605E+03   -0.18828E+03   -0.51984E+00  6456   0.157E+01    0.221E+00
DAV:   2    -0.188167031054E+03    0.11279E+00   -0.24019E-01  8336   0.495E+00    0.106E+00
DAV:   3    -0.188155285507E+03    0.11746E-01   -0.47918E-02  7520   0.119E+00    0.506E-01
DAV:   4    -0.188154035150E+03    0.12504E-02   -0.12757E-02  7696   0.813E-01    0.101E-01
DAV:   5    -0.188153957961E+03    0.77189E-04   -0.76698E-04  7704   0.218E-01    0.586E-02
DAV:   6    -0.188153844495E+03    0.11347E-03   -0.22039E-04  7256   0.121E-01    0.834E-03
DAV:   7    -0.188153844430E+03    0.65222E-07   -0.45635E-06  3736   0.172E-02
   1 F= -.18815384E+03 E0= -.18815384E+03  d E =-.228364E-27
  in kB     141.81535   141.87270   141.62747     0.00000     0.00000     0.00000
  external pressure =      141.77 kB  Pullay stress =        0.00 kB

ZrCl4 at 15 GPa, as DFT relaxed it:
I41/a (origin choice 1); a 5.549, b 5.549, c 11.756, α 90.0, β 90.0, γ 90.0
Zr 4a 0.000 0.500 0.250
Cl 16f 0.737 0.658 0.675
Zr has 8 Cl at 2.47–2.59 Å.

VASP's OSZICAR for ZrCl4 at 15 GPa, and the stress from its OUTCAR, to which the script adds a correction for the finite basis (the Pulay stress):
       N       E                     dE             d eps       ncg     rms          rms(c)
DAV:   1    -0.113866319432E+03   -0.11387E+03   -0.38854E+00  5468   0.115E+01    0.264E+00
DAV:   2    -0.113828630791E+03    0.37689E-01   -0.11107E-01  5804   0.235E+00    0.153E+00
DAV:   3    -0.113826244157E+03    0.23866E-02   -0.37718E-02  6012   0.917E-01    0.645E-01
DAV:   4    -0.113826924724E+03   -0.68057E-03   -0.30455E-03  5716   0.325E-01    0.145E-01
DAV:   5    -0.113826893144E+03    0.31580E-04   -0.30764E-04  5708   0.121E-01    0.491E-02
DAV:   6    -0.113826852890E+03    0.40253E-04   -0.16783E-04  5548   0.583E-02    0.163E-02
DAV:   7    -0.113826852932E+03   -0.42157E-07   -0.33806E-06  3124   0.117E-02
   1 F= -.11382685E+03 E0= -.11382685E+03  d E =-.554654E-45
  in kB     146.63938   146.63938   146.72978    -0.00000     0.00000     0.00000
  external pressure =      146.67 kB  Pullay stress =        0.00 kB
